# A search for the first reaction for F1-1: KRb4Mg9Au4H27

Its self-consistent runs, the preliminary ones and those for corrections included. Energies and band edges depend on the cutoff and k-points, and different programs and functionals share no zero
| Program | Functional | Cutoff (eV) | Cell | Å³/atom | k-points | Energy (eV) | Pressure (GPa) | Largest force (eV/Å) |
| --- | --- | --- | --- | --- | --- | --- | --- | --- |
| VASP | r2scan+rvv10 (spin) | 500 | H2 | 11.780 | 30 | −6.81535 |  | 0.0908 |
| VASP | r2scan+rvv10 | 600 | H2 | 12.342 | 18 | −6.82594 | −0.005 | 0.0026 |
| VASP | r2scan+rvv10 | 600 | H2 | 92.853 | 18 | −6.81724 | 0.263 | 0.1970 |
| VASP | r2scan+rvv10 | 600 | H2 | 9.977 | 6 | −6.82717 | 0.030 | 0.0176 |
| VASP | r2scan+rvv10 | 600 | H2 | 13.197 | 22 | −6.82567 | −0.000 | 0.0004 |
| VASP | r2scan+rvv10 | 600 | H2 | 12.290 | 18 | −6.82590 | 0.002 | 0.0013 |
| VASP | r2scan+rvv10 | 600 | H2 | 12.290 | 75 | −6.82583 | −0.182 | 0.0012 |
| VASP | r2scan+rvv10 (spin) | 500 | Mg1Au1 | 17.612 | 14 | −54.60433 |  | 0.0000 |
| VASP | r2scan+rvv10 (spin) | 600 | Mg1Au1 | 17.209 | 28 | −54.67488 | 0.118 | 0.0000 |
| VASP | r2scan+rvv10 (spin) | 500 | Mg1Au1 | 17.209 | 55 | −54.64810 |  | 0.0000 |
| VASP | r2scan+rvv10 | 500 | Mg1Au1 | 17.209 | 55 | −54.64810 |  | 0.0000 |
| VASP | r2scan+rvv10 | 600 | Mg1Au1 | 17.209 | 140 | −54.65302 | −0.029 | 0.0000 |
| VASP | r2scan+rvv10 (spin) | 500 | K1Mg1H3 | 12.686 | 10 | −24.31596 |  | 0.0000 |
| VASP | r2scan+rvv10 | 600 | K1Mg1H3 | 12.540 | 8 | −24.32806 | −0.004 | 0.0000 |
| VASP | r2scan+rvv10 | 600 | K1Mg1H3 | 12.540 | 28 | −24.33015 | −0.107 | 0.0000 |
| VASP | r2scan+rvv10 (spin) | 500 | Rb6Mg6H18 | 14.279 | 6 | −191.49130 |  | 0.0812 |
| VASP | r2scan+rvv10 | 600 | Rb6Mg6H18 | 14.048 | 6 | −191.57489 | −0.003 | 0.0031 |
| VASP | r2scan+rvv10 | 600 | Rb6Mg6H18 | 14.048 | 10 | −191.57690 | −0.068 | 0.0026 |
| VASP | r2scan+rvv10 (spin) | 500 | Au2H6Rb2 | 15.483 | 6 | −153.40250 |  | 0.0421 |
| VASP | r2scan+rvv10 | 600 | Au2H6Rb2 | 15.534 | 6 | −153.42998 | −0.019 | 0.0044 |
| VASP | r2scan+rvv10 | 600 | Au2H6Rb2 | 15.534 | 18 | −153.42790 | −0.059 | 0.0030 |
| VASP | r2scan+rvv10 (spin) | 500 | Mg4H16N8 | 7.296 | 11 | −158.35657 |  | 0.1968 |
| VASP | r2scan+rvv10 | 600 | Mg4H16N8 | 7.254 | 8 | −158.51492 | −0.074 | 0.0314 |
| VASP | r2scan+rvv10 | 600 | Mg4H16N8 | 7.254 | 40 | −158.51630 | −0.259 | 0.0313 |
